# More states and competing phases in DFT: Cs5NaSb2O8

DFT here is VASP in r²SCAN+rVV10.

S4, as DFT relaxed it:
P42/mcm; a 8.747, b 8.747, c 9.342, α 90.0, β 90.0, γ 90.0
Cs 4j 0.700 0.700 0.500
Cs 2b 0.000 0.000 0.750
Cs 4e 0.500 0.000 0.250
Na 2d 0.500 0.500 0.750
Sb 4i 0.758 0.758 0.000
O 8n 0.972 0.274 0.500
O 8o 0.670 0.330 0.665
Cs has 4 or 8 O at 2.88–3.36 Å; Na has 4 O at 2.25 Å; Sb has 4 O at 1.89 Å.

The relaxation of S4 on the coarser k-mesh, printed by the script:
step   energy/eV  volume/Å³  force/(eV/Å)  pressure/GPa  cycles
   1  -519.24932    713.154        0.3556         0.781      13
   2  -519.22793     727.51        0.3517         0.119      15
   3  -519.28724    714.787         0.037         0.066      14

VASP's OSZICAR for S4, on the final 3×3×3 k-mesh:
       N       E                     dE             d eps       ncg     rms          rms(c)
DAV:   1    -0.519251408777E+03   -0.51925E+03   -0.71577E+00  3416   0.207E+01    0.453E+00
DAV:   2    -0.519299069584E+03   -0.47661E-01   -0.87647E-01  3904   0.743E+00    0.336E+00
DAV:   3    -0.519294550498E+03    0.45191E-02   -0.16427E-01  3992   0.542E+00    0.125E+00
DAV:   4    -0.519293390378E+03    0.11601E-02   -0.34355E-02  3736   0.152E+00    0.128E+00
DAV:   5    -0.519292640142E+03    0.75024E-03   -0.42359E-03  4024   0.532E-01    0.110E+00
DAV:   6    -0.519292155412E+03    0.48473E-03   -0.28325E-03  3472   0.454E-01    0.237E-01
DAV:   7    -0.519292111834E+03    0.43577E-04   -0.24685E-03  3784   0.457E-01    0.183E-01
DAV:   8    -0.519292047802E+03    0.64033E-04   -0.46376E-04  3336   0.954E-02    0.730E-02
DAV:   9    -0.519292031344E+03    0.16458E-04   -0.43809E-05  2232   0.823E-02    0.438E-02
DAV:  10    -0.519292046918E+03   -0.15575E-04   -0.23945E-05  1920   0.482E-02    0.110E-02
DAV:  11    -0.519292053467E+03   -0.65485E-05   -0.62454E-06  1728   0.506E-02
   1 F= -.51929205E+03 E0= -.51929205E+03  d E =-.447902E-23

Cs11NaSb4O16, as DFT relaxed it:
Cc; a 19.005, b 12.596, c 12.626, α 90.0, β 90.0, γ 90.0
Cs 4a 0.867 0.737 0.292
Cs 4a 0.748 0.487 0.230
Cs 4a 0.749 0.253 0.496
Cs 4a 0.619 0.539 0.489
Cs 4a 0.027 0.742 0.498
Cs 4a 0.996 0.994 0.251
Cs 4a 0.380 0.747 0.217
Cs 4a 0.473 0.752 0.511
Cs 4a 0.505 0.995 0.253
Cs 4a 0.752 0.013 0.756
Cs 4a 0.634 0.039 0.003
Na 4a 0.750 0.748 0.501
Sb 4a 0.126 0.759 0.739
Sb 4a 0.883 0.505 0.000
Sb 4a 0.618 0.750 0.756
Sb 4a 0.873 0.010 0.505
O 4a 0.859 0.601 0.109
O 4a 0.700 0.735 0.340
O 4a 0.864 0.096 0.383
O 4a 0.136 0.637 0.654
O 4a 0.637 0.367 0.344
O 4a 0.981 0.482 0.005
O 4a 0.667 0.738 0.627
O 4a 0.800 0.909 0.509
O 4a 0.833 0.623 0.518
O 4a 0.520 0.754 0.733
O 4a 0.036 0.758 0.801
O 4a 0.631 0.378 0.649
O 4a 0.864 0.426 0.369
O 4a 0.866 0.100 0.624
O 4a 0.642 0.874 0.833
O 4a 0.964 0.951 0.506
Cs has 4 to 8 O at 2.85–3.58 Å; Na has 4 O at 2.23–2.25 Å; Sb has 4 O at 1.89 Å.

The relaxation of Cs11NaSb4O16 on the coarser k-mesh, printed by the script:
step    energy/eV  volume/Å³  force/(eV/Å)  pressure/GPa  cycles
   1  -1083.86683   1503.674        0.3636          0.75      10
   2  -1083.84185   1533.948        0.3548         0.112      15
   3  -1083.93335   1511.264        0.0334         0.038      14

VASP's OSZICAR for Cs11NaSb4O16, on the final 2×2×2 k-mesh:
       N       E                     dE             d eps       ncg     rms          rms(c)
DAV:   1    -0.108505398250E+04   -0.10851E+04   -0.22070E+01 10128   0.261E+01    0.101E+01
DAV:   2    -0.108395480784E+04    0.10992E+01   -0.46018E+00 10032   0.236E+01    0.574E+00
DAV:   3    -0.108397701943E+04   -0.22212E-01   -0.14524E+00 10608   0.471E+00    0.326E+00
DAV:   4    -0.108395332138E+04    0.23698E-01   -0.17419E-01 10284   0.333E+00    0.242E+00
DAV:   5    -0.108395657041E+04   -0.32490E-02   -0.28404E-02  9984   0.716E-01    0.739E-01
DAV:   6    -0.108395527849E+04    0.12919E-02   -0.12566E-02 10416   0.843E-01    0.360E-01
DAV:   7    -0.108395573118E+04   -0.45268E-03   -0.20864E-03 10200   0.241E-01    0.107E-01
DAV:   8    -0.108395571691E+04    0.14264E-04   -0.46332E-04  8004   0.213E-01    0.605E-02
DAV:   9    -0.108395565259E+04    0.64323E-04   -0.46669E-05  4812   0.109E-01    0.428E-02
DAV:  10    -0.108395565371E+04   -0.11244E-05   -0.22856E-04  6612   0.720E-02    0.112E-02
DAV:  11    -0.108395565519E+04   -0.14817E-05   -0.13418E-05  4704   0.437E-02
   1 F= -.10839557E+04 E0= -.10839557E+04  d E =-.216698E-29

Cs9Na3Sb4O16, as DFT relaxed it:
P-1; a 8.587, b 8.807, c 18.205, α 90.5, β 91.8, γ 91.3
Cs 2i 0.196 0.296 0.995
Cs 2i 0.494 0.984 0.367
Cs 2i 0.499 0.483 0.130
Cs 2i 0.808 0.290 0.276
Cs 2i 0.508 0.019 0.127
Cs 2i 0.998 0.016 0.129
Cs 2i 0.190 0.710 0.249
Cs 2i 0.507 0.521 0.391
Cs 2i 0.189 0.217 0.485
Na 2i 0.979 0.953 0.353
Na 2i 0.019 0.551 0.406
Na 2i 0.991 0.477 0.128
Sb 2i 0.744 0.751 0.253
Sb 2i 0.740 0.244 0.999
Sb 2i 0.245 0.263 0.265
Sb 2i 0.757 0.235 0.494
O 2i 0.227 0.966 0.012
O 2i 0.835 0.652 0.174
O 2i 0.832 0.687 0.343
O 2i 0.806 0.301 0.095
O 2i 0.785 0.962 0.250
O 2i 0.151 0.641 0.071
O 2i 0.465 0.269 0.269
O 2i 0.831 0.433 0.474
O 2i 0.172 0.064 0.283
O 2i 0.525 0.721 0.250
O 2i 0.477 0.726 0.012
O 2i 0.178 0.321 0.169
O 2i 0.165 0.804 0.410
O 2i 0.167 0.401 0.334
O 2i 0.168 0.907 0.574
O 2i 0.464 0.770 0.509
Cs has 5 to 8 O at 2.83–3.59 Å; Na has 4 or 5 O at 2.24–2.64 Å; Sb has 4 O at 1.88–1.89 Å.

The relaxation of Cs9Na3Sb4O16 on the coarser k-mesh, printed by the script:
step   energy/eV  volume/Å³  force/(eV/Å)  pressure/GPa  cycles
   1  -992.62208    1371.96         0.388         0.757       9
   2  -992.57588   1399.581         0.374         0.057      16
   3  -992.69485   1374.367        0.0355         0.072      14
   4  -992.69177   1375.612        0.0391        -0.009      13

VASP's OSZICAR for Cs9Na3Sb4O16, on the final 3×3×2 k-mesh:
       N       E                     dE             d eps       ncg     rms          rms(c)
DAV:   1    -0.993136386989E+03   -0.99314E+03   -0.22291E+01 12040   0.254E+01    0.835E+00
DAV:   2    -0.992684493910E+03    0.45189E+00   -0.21629E+00 12680   0.120E+01    0.472E+00
DAV:   3    -0.992714200573E+03   -0.29707E-01   -0.68247E-01 12910   0.368E+00    0.237E+00
DAV:   4    -0.992698090429E+03    0.16110E-01   -0.87515E-02 12770   0.229E+00    0.135E+00
DAV:   5    -0.992698306423E+03   -0.21599E-03   -0.18091E-02 12170   0.613E-01    0.342E-01
DAV:   6    -0.992698429766E+03   -0.12334E-03   -0.23660E-03 12810   0.477E-01    0.282E-01
DAV:   7    -0.992698346289E+03    0.83477E-04   -0.44235E-04  9440   0.144E-01    0.115E-01
DAV:   8    -0.992698459625E+03   -0.11334E-03   -0.10245E-04  6440   0.137E-01    0.306E-02
DAV:   9    -0.992698460705E+03   -0.10801E-05   -0.55506E-05  6340   0.663E-02
   1 F= -.99269846E+03 E0= -.99269846E+03  d E =-.900556E-20

CsNa5Sb2O8, as DFT relaxed it:
P-1; a 5.431, b 5.840, c 15.330, α 92.1, β 95.7, γ 109.9
Cs 2i 0.143 0.315 0.439
Na 2i 0.485 0.741 0.959
Na 2i 0.445 0.218 0.845
Na 2i 0.020 0.762 0.054
Na 2i 0.387 0.184 0.653
Na 2i 0.095 0.807 0.269
Sb 2i 0.056 0.281 0.155
Sb 2i 0.403 0.694 0.731
O 2i 0.242 0.485 0.068
O 2i 0.814 0.483 0.171
O 2i 0.194 0.957 0.932
O 2i 0.691 0.913 0.830
O 2i 0.566 0.910 0.645
O 2i 0.159 0.894 0.747
O 2i 0.822 0.559 0.356
O 2i 0.339 0.497 0.253
Cs has 5 O at 2.75–3.24 Å; Na has 4 or 6 O at 2.15–2.60 Å; Sb has 6 O at 1.93–2.09 Å.

The relaxation of CsNa5Sb2O8 on the coarser k-mesh, printed by the script:
step   energy/eV  volume/Å³  force/(eV/Å)  pressure/GPa  cycles
   1  -337.00208    455.224        0.3745         1.161      13
   2  -336.98373    446.172        0.3846         2.185      13
   3  -337.06197     453.59        0.0237         0.073      15

VASP's OSZICAR for CsNa5Sb2O8, on the final 5×4×2 k-mesh:
       N       E                     dE             d eps       ncg     rms          rms(c)
DAV:   1    -0.337066636231E+03   -0.33707E+03   -0.63792E+00 12320   0.237E+01    0.313E+00
DAV:   2    -0.337071998941E+03   -0.53627E-02   -0.59737E-01 13448   0.860E+00    0.197E+00
DAV:   3    -0.337067005022E+03    0.49939E-02   -0.95323E-02 13952   0.629E+00    0.540E-01
DAV:   4    -0.337066589617E+03    0.41541E-03   -0.18907E-02 13752   0.156E+00    0.542E-01
DAV:   5    -0.337066534510E+03    0.55107E-04   -0.17356E-03 13944   0.308E-01    0.457E-01
DAV:   6    -0.337066590420E+03   -0.55910E-04   -0.92302E-04 12560   0.967E-01    0.118E-01
DAV:   7    -0.337066380706E+03    0.20971E-03   -0.39561E-04 12528   0.216E-01    0.100E-01
DAV:   8    -0.337066383360E+03   -0.26534E-05   -0.23736E-04 10408   0.207E-01    0.377E-02
DAV:   9    -0.337066392773E+03   -0.94133E-05   -0.16187E-05  6872   0.799E-02
   1 F= -.33706639E+03 E0= -.33706639E+03  d E =-.348608E-13

Cs2NaSb3O9, as DFT relaxed it:
Pn-3 (origin choice 1); a 9.688, b 9.688, c 9.688, α 90.0, β 90.0, γ 90.0
Cs 8e 0.636 0.636 0.364
Na 4c 0.250 0.250 0.750
Sb 12g 0.000 0.842 0.500
O 24h 0.845 0.495 0.209
O 12f 0.500 0.866 0.500
Cs has 6 O at 2.86–2.91 Å; Na has 6 O at 2.57 Å; Sb has 6 O at 1.98–2.03 Å.

The relaxation of Cs2NaSb3O9 on the coarser k-mesh, printed by the script:
step   energy/eV  volume/Å³  force/(eV/Å)  pressure/GPa  cycles
   1  -842.33621    921.858        0.0752        -1.325       9
   2  -842.39469    909.321        0.0115         0.026      11

VASP's OSZICAR for Cs2NaSb3O9, on the final 3×3×3 k-mesh:
       N       E                     dE             d eps       ncg     rms          rms(c)
DAV:   1    -0.842443314978E+03   -0.84244E+03   -0.17118E+01  4710   0.268E+01    0.657E+00
DAV:   2    -0.842402815865E+03    0.40499E-01   -0.13083E+00  4890   0.670E+00    0.423E+00
DAV:   3    -0.842394650400E+03    0.81655E-02   -0.23554E-01  4890   0.478E+00    0.184E+00
DAV:   4    -0.842394519048E+03    0.13135E-03   -0.60407E-02  4920   0.193E+00    0.764E-01
DAV:   5    -0.842394656964E+03   -0.13792E-03   -0.69496E-03  4875   0.469E-01    0.200E-01
DAV:   6    -0.842394476704E+03    0.18026E-03   -0.16898E-03  4785   0.644E-01    0.178E-01
DAV:   7    -0.842394354696E+03    0.12201E-03   -0.44993E-04  3705   0.128E-01    0.962E-02
DAV:   8    -0.842394355145E+03   -0.44926E-06   -0.98804E-05  2910   0.118E-01
   1 F= -.84239436E+03 E0= -.84239436E+03  d E =-.525917E-18

CsSbO3, as DFT relaxed it:
R-3; a 5.468, b 5.468, c 21.558, α 90.0, β 90.0, γ 120.0
Cs 6c 0.333 0.667 0.037
Sb 6c 0.667 0.333 0.167
O 18f 0.332 0.256 0.220
Cs has 3 O at 2.78 Å; Sb has 6 O at 2.01–2.02 Å.

The relaxation of CsSbO3 on the coarser k-mesh, printed by the script:
step   energy/eV  volume/Å³  force/(eV/Å)  pressure/GPa  cycles
   1   -155.2313    200.214        0.0707        -0.845      11
   2  -155.25159    196.206        0.0568        -0.648      10
   3  -155.26949    191.974        0.0356        -0.349      10
   4  -155.28068    187.887        0.0391        -0.021      12
   5  -155.28257    184.718        0.0316         0.188      11
   6  -155.28315    186.053        0.0086        -0.002      14

VASP's OSZICAR for CsSbO3, on the final 5×5×3 k-mesh:
       N       E                     dE             d eps       ncg     rms          rms(c)
DAV:   1    -0.155360385333E+03   -0.15536E+03   -0.26623E+00  6416   0.236E+01    0.292E+00
DAV:   2    -0.155279789214E+03    0.80596E-01   -0.36619E-01  6952   0.145E+01    0.154E+00
DAV:   3    -0.155283069390E+03   -0.32802E-02   -0.72492E-02  6936   0.286E+00    0.105E+00
DAV:   4    -0.155283105353E+03   -0.35962E-04   -0.57092E-03  6936   0.135E+00    0.748E-01
DAV:   5    -0.155283503805E+03   -0.39845E-03   -0.92788E-04  6864   0.671E-01    0.117E-01
DAV:   6    -0.155283360696E+03    0.14311E-03   -0.41920E-04  6328   0.424E-01    0.638E-02
DAV:   7    -0.155283374394E+03   -0.13699E-04   -0.89644E-05  6264   0.710E-02    0.110E-02
DAV:   8    -0.155283376850E+03   -0.24556E-05   -0.62485E-06  3744   0.375E-02
   1 F= -.15528338E+03 E0= -.15528338E+03  d E =-.598460E-19

Cs3Na2SbO5, as DFT relaxed it:
C2; a 11.238, b 6.223, c 12.197, α 90.0, β 90.1, γ 90.0
Cs 4c 0.837 0.365 0.518
Cs 4c 0.846 0.486 0.965
Cs 4c 0.711 0.462 0.238
Na 4c 0.504 0.950 0.256
Na 2a 0.000 0.981 0.000
Na 2b 0.000 0.884 0.500
Sb 4c 0.604 0.449 0.748
O 4c 0.775 0.480 0.739
O 4c 0.900 0.710 0.363
O 4c 0.988 0.125 0.355
O 4c 0.543 0.245 0.858
O 4c 0.586 0.681 0.862
Cs has 5 or 7 O at 2.87–3.49 Å; Na has 4 or 5 O at 2.28–2.49 Å; Sb has 5 O at 1.94–2.02 Å.

The relaxation of Cs3Na2SbO5 on the coarser k-mesh, printed by the script:
step   energy/eV  volume/Å³  force/(eV/Å)  pressure/GPa  cycles
   1  -316.08343    426.919        0.2882         0.606      10
   2  -316.06436    418.417        0.3009         1.425      13
   3  -316.10291    426.504        0.0373         0.032      12

VASP's OSZICAR for Cs3Na2SbO5, on the final 4×4×2 k-mesh:
       N       E                     dE             d eps       ncg     rms          rms(c)
DAV:   1    -0.316643733866E+03   -0.31664E+03   -0.84034E+00  5456   0.257E+01    0.772E+00
DAV:   2    -0.316114566001E+03    0.52917E+00   -0.20943E+00  5928   0.206E+01    0.339E+00
DAV:   3    -0.316114148276E+03    0.41772E-03   -0.27106E-01  6128   0.242E+00    0.177E+00
DAV:   4    -0.316111324397E+03    0.28239E-02   -0.25343E-02  6344   0.172E+00    0.108E+00
DAV:   5    -0.316110081843E+03    0.12426E-02   -0.47719E-03  5600   0.570E-01    0.141E-01
DAV:   6    -0.316110115767E+03   -0.33924E-04   -0.93735E-04  5856   0.198E-01    0.838E-02
DAV:   7    -0.316110111747E+03    0.40193E-05   -0.96845E-05  5160   0.726E-02    0.307E-02
DAV:   8    -0.316110091908E+03    0.19840E-04   -0.10501E-05  3048   0.544E-02    0.763E-03
DAV:   9    -0.316110087005E+03    0.49027E-05   -0.40693E-06  2640   0.417E-02
   1 F= -.31611009E+03 E0= -.31611009E+03  d E =-.271790E-22

Cs2NaSbO4, as DFT relaxed it:
P21/m; a 6.173, b 6.269, c 8.474, α 90.0, β 92.7, γ 90.0
Cs 2e 0.180 0.750 0.186
Cs 2e 0.301 0.250 0.508
Na 2e 0.361 0.250 0.020
Sb 2e 0.214 0.750 0.754
O 4f 0.626 0.012 0.170
O 2e 0.801 0.250 0.469
O 2e 0.932 0.750 0.831
Cs has 6 or 7 O at 2.92–3.31 Å; Na has 5 O at 2.25–2.52 Å; Sb has 4 O at 1.89 Å.

The relaxation of Cs2NaSbO4 on the coarser k-mesh, printed by the script:
step   energy/eV  volume/Å³  force/(eV/Å)  pressure/GPa  cycles
   1  -236.81404    327.344        0.3892         0.768      11
   2  -236.79897    333.934        0.3761         0.049      11
   3  -236.83251    327.163        0.0326         0.068      13
   4  -236.83267    327.451         0.021         0.016      14
   5  -236.83319    327.573        0.0043         0.072      13

VASP's OSZICAR for Cs2NaSbO4, on the final 4×4×3 k-mesh:
       N       E                     dE             d eps       ncg     rms          rms(c)
DAV:   1    -0.236915404120E+03   -0.23692E+03   -0.35081E+00  6128   0.228E+01    0.388E+00
DAV:   2    -0.236840855609E+03    0.74549E-01   -0.42723E-01  6920   0.122E+01    0.209E+00
DAV:   3    -0.236836675900E+03    0.41797E-02   -0.72756E-02  6928   0.247E+00    0.138E+00
DAV:   4    -0.236836112118E+03    0.56378E-03   -0.15780E-02  6992   0.181E+00    0.661E-01
DAV:   5    -0.236835090354E+03    0.10218E-02   -0.39236E-03  7032   0.123E+00    0.915E-02
DAV:   6    -0.236835098107E+03   -0.77532E-05   -0.64806E-04  6640   0.214E-01    0.630E-02
DAV:   7    -0.236835070292E+03    0.27815E-04   -0.79100E-05  5776   0.847E-02    0.954E-03
DAV:   8    -0.236835071013E+03   -0.72144E-06   -0.59941E-06  3360   0.530E-02
   1 F= -.23683507E+03 E0= -.23683507E+03  d E =-.821928E-19

Cs8NaSb3O12, as DFT relaxed it:
P-1; a 8.899, b 8.906, c 14.738, α 90.9, β 107.4, γ 91.1
Cs 2i 0.237 0.008 0.986
Cs 2i 0.142 0.280 0.184
Cs 2i 0.441 0.980 0.333
Cs 2i 0.224 0.518 0.978
Cs 2i 0.563 0.700 0.164
Cs 2i 0.925 0.989 0.337
Cs 2i 0.698 0.286 0.499
Cs 2i 0.911 0.489 0.341
Na 2i 0.426 0.501 0.325
Sb 2i 0.081 0.760 0.159
Sb 2i 0.598 0.228 0.172
Sb 2i 0.758 0.745 0.502
O 2i 0.553 0.019 0.160
O 2i 0.557 0.305 0.283
O 2i 0.186 0.744 0.815
O 2i 0.130 0.963 0.195
O 2i 0.020 0.745 0.025
O 2i 0.477 0.323 0.061
O 2i 0.275 0.381 0.403
O 2i 0.253 0.634 0.211
O 2i 0.721 0.950 0.522
O 2i 0.380 0.323 0.617
O 2i 0.903 0.706 0.197
O 2i 0.970 0.733 0.501
Cs has 4 to 9 O at 2.83–3.71 Å; Na has 4 O at 2.27–2.30 Å; Sb has 4 O at 1.88–1.90 Å.

The relaxation of Cs8NaSb3O12 on the coarser k-mesh, printed by the script:
step   energy/eV  volume/Å³  force/(eV/Å)  pressure/GPa  cycles
   1  -801.55578   1109.556        0.3542         0.762      11
   2  -801.53249   1131.893        0.3511         0.126      22
   3  -801.60693   1114.114        0.0331         0.061      15
   4  -801.60806   1114.013        0.0288        -0.012      15

VASP's OSZICAR for Cs8NaSb3O12, on the final 3×3×2 k-mesh:
       N       E                     dE             d eps       ncg     rms          rms(c)
DAV:   1    -0.801567978244E+03   -0.80157E+03   -0.10068E+01  8520   0.207E+01    0.540E+00
DAV:   2    -0.801626237229E+03   -0.58259E-01   -0.12247E+00  9996   0.785E+00    0.388E+00
DAV:   3    -0.801620426048E+03    0.58112E-02   -0.26281E-01  9936   0.491E+00    0.140E+00
DAV:   4    -0.801616210566E+03    0.42155E-02   -0.58270E-02  9564   0.177E+00    0.117E+00
DAV:   5    -0.801615475689E+03    0.73488E-03   -0.11427E-02  9936   0.570E-01    0.767E-01
DAV:   6    -0.801615569935E+03   -0.94246E-04   -0.24015E-03  9360   0.248E-01    0.206E-01
DAV:   7    -0.801615532324E+03    0.37611E-04   -0.12840E-03  8640   0.234E-01    0.923E-02
DAV:   8    -0.801615525926E+03    0.63983E-05   -0.34697E-04  7428   0.693E-02    0.403E-02
DAV:   9    -0.801615502853E+03    0.23073E-04   -0.17867E-05  4392   0.779E-02    0.274E-02
DAV:  10    -0.801615504180E+03   -0.13268E-05   -0.72702E-05  5532   0.553E-02
   1 F= -.80161550E+03 E0= -.80161550E+03  d E =-.795833E-23
